# Local structure and the atoms' vibrations: Si3Ge3C10Se2S2N20F20, polymorph S4

The nominal charges in Si3Ge3C10Se2S2N20F20 are Si +4, Ge +4, C +4, Se +4, S +4, N -3 and F -1.

Local structure and the atoms' vibrations of polymorph S4: near contacts, from the learned potential's harmonic phonons
| Pair | Contacts in the primitive cell | Mean length (Å) | Static variance (Å²) | Thermal σ² at 20 K (Å²) | At 300 K | Range of lengths (Å) | Range of σ² at 300 K |
| --- | --- | --- | --- | --- | --- | --- | --- |
| C–C | 8 | 1.380 | 0.0045 | 0.0019 | 0.0020 | 1.218 to 1.460 | 0.0013 to 0.0024 |
| C–N | 3 | 1.268 | 0.0062 | 0.0016 | 0.0016 | 1.208 to 1.379 | 0.0014 to 0.0020 |
| C–F | 1 | 1.321 | 0.0000 | 0.0019 | 0.0020 | 1.321 to 1.321 | 0.0020 to 0.0020 |
| C–S | 3 | 1.691 | 0.0026 | 0.0020 | 0.0021 | 1.619 to 1.728 | 0.0018 to 0.0023 |
| Ge–C | 2 | 1.920 | 0.0008 | 0.0020 | 0.0025 | 1.892 to 1.948 | 0.0023 to 0.0027 |
| C–Se | 2 | 1.897 | 0.0002 | 0.0021 | 0.0025 | 1.883 to 1.910 | 0.0025 to 0.0025 |
| N–N | 9 | 1.098 | 0.0000 | 0.0010 | 0.0010 | 1.097 to 1.098 | 0.0010 to 0.0010 |
| Si–N | 1 | 1.682 | 0.0000 | 0.0019 | 0.0020 | 1.682 to 1.682 | 0.0020 to 0.0020 |
| Si–F | 11 | 1.555 | 0.0000 | 0.0015 | 0.0016 | 1.548 to 1.561 | 0.0015 to 0.0016 |
| Ge–F | 8 | 1.709 | 0.0002 | 0.0016 | 0.0017 | 1.695 to 1.739 | 0.0016 to 0.0019 |
| Ge–Se | 2 | 2.305 | 0.0000 | 0.0014 | 0.0023 | 2.299 to 2.311 | 0.0022 to 0.0023 |

The atoms' vibrations in S4, where β is the reduced partition function ratio for a nominal isotope one unit heavier than the element's mean mass
| Element | Kinetic energy at 300 K (meV) | Mean force constant (N/m) | 1000 ln β per mass unit at 300 K | At 600 K |
| --- | --- | --- | --- | --- |
| C | 84.76 | 694 | 136.70 | 45.25 |
| N | 69.85 | 759 | 80.10 | 31.11 |
| F | 51.10 | 226 | 23.82 | 6.84 |
| Si | 69.77 | 911 | 41.22 | 12.48 |
| S | 48.61 | 297 | 11.50 | 3.24 |
| Ge | 47.42 | 573 | 4.54 | 1.26 |
| Se | 41.91 | 209 | 1.52 | 0.40 |

Limits and warnings
The motion is harmonic, so the peaks are symmetric. These values have no error bar of their own.
For these phonons DFT's structure of S4 was relaxed afresh in the learned potential, which changed it by 5.4% in volume and up to 0.23 Å in an atom's place. The phonons are those of the result, which can differ from the search's structure too.
With the force constants interpolated between the supercell's own wave vectors, S4 has imaginary modes down to 0.41i THz, which are left out of any sum that meets them. At q = (1/2, 1/2, 0) in the conventional cell's reciprocal axes, interpolation gives 0.41i THz, and a supercell that holds that wave vector gives 0.38i THz. So the structure may distort when cold, and values that hang on the lowest modes are unsure.
In S4 94% of the rms force at 100 K isn't harmonic, so its values at that temperature and above are rough.
No separate long-range electric term is added to the phonons, so the splitting of longitudinal from transverse optical modes is missing at Γ and rough near it.

Wall time and hardware
The phonons, the pair distributions and the neutron spectra together, in the learned potential, for S4 (60 atoms in the cell): 106 s on one H100 and 20 CPU cores, both shared with up to five other calculations.


Relaxed in the learned potential, S4 has the same structure as S7, with no atom over 0.01 Å from its counterpart. So these values
  are that one structure's, and can't tell those polymorphs apart.